# Tests for magnetic moments: BaTi4Ge8

BaTi4Ge8 is treated as an alloy, with no charges.

Our DFT code, spin-polarised r²SCAN, polymorph S2, seeded moments: parallel (some lines and columns)
Crystal: 39 atoms, lattice volume = 720.766 Å³
Starting moments: Σ|m| = 12 μB on 12 of 39 sites
SCF iter   1: F=-151133.680914 eV  dr2=1.13e2  M=2.786 μB ∫|m|=4.789 μB
SCF iter   2: F=-151212.485666 eV  dr2=2.50e1  M=2.750 μB ∫|m|=4.696 μB
SCF iter  14: F=-151233.453479 eV  dr2=1.11e-4  M=0.134 μB ∫|m|=0.220 μB
SCF iter  27: F=-151233.453937 eV  dr2=1.05e-9  M=0.000 μB ∫|m|=0.001 μB
SCF converged after 27 iterations
Magnetization: 0.0004 μB (255.0002 up, 254.9998 down)
Absolute magnetization: 0.0006 μB (∫|ρ↑−ρ↓|, with the PAW one-centre terms)
E sigma→0 (E₀):  -151233.424983 eV

Our DFT code, spin-polarised r²SCAN, polymorph S2, seeded moments: opposed 1 (some lines and columns)
Crystal: 39 atoms, lattice volume = 720.766 Å³
Starting moments: Σ|m| = 12 μB on 12 of 39 sites
SCF iter   1: F=-151136.632040 eV  dr2=1.10e2  M=-0.037 μB ∫|m|=5.014 μB
SCF iter   2: F=-151211.351036 eV  dr2=2.64e1  M=-0.206 μB ∫|m|=5.522 μB
SCF iter  15: F=-151233.453155 eV  dr2=2.67e-5  M=-0.156 μB ∫|m|=0.325 μB
SCF iter  29: F=-151233.453937 eV  dr2=4.50e-10  M=-0.000 μB ∫|m|=0.001 μB
SCF converged after 29 iterations
Magnetization: -0.0003 μB (254.9999 up, 255.0001 down)
Absolute magnetization: 0.0006 μB (∫|ρ↑−ρ↓|, with the PAW one-centre terms)
E sigma→0 (E₀):  -151233.424983 eV

Our DFT code, spin-polarised r²SCAN, polymorph S2, seeded moments: opposed 2 (some lines and columns)
Crystal: 39 atoms, lattice volume = 720.766 Å³
Starting moments: Σ|m| = 12 μB on 12 of 39 sites
SCF iter   1: F=-151138.890375 eV  dr2=1.08e2  M=0.260 μB ∫|m|=5.055 μB
SCF iter   2: F=-151209.760225 eV  dr2=2.81e1  M=0.123 μB ∫|m|=5.523 μB
SCF iter  15: F=-151233.453146 eV  dr2=3.48e-5  M=-0.180 μB ∫|m|=0.317 μB
SCF iter  28: F=-151233.453937 eV  dr2=1.37e-9  M=-0.001 μB ∫|m|=0.002 μB
SCF converged after 28 iterations
Magnetization: -0.0008 μB (254.9996 up, 255.0004 down)
Absolute magnetization: 0.0015 μB (∫|ρ↑−ρ↓|, with the PAW one-centre terms)
E sigma→0 (E₀):  -151233.424983 eV

Fixed total moments in r²SCAN, polymorph S2
M (μB a cell)  E (eV)         above M = 0 (meV a cell)
0.97           -151233.41091  14.07
1.95           -151233.32992  95.06
3.9            -151232.99862  426.36
7.8            -151232.0206   1404.38
15.6           -151228.71032  4714.66

Our DFT code, spin-polarised r²SCAN, polymorph S3, seeded moments: parallel (some lines and columns)
Crystal: 26 atoms, lattice volume = 480.709 Å³
Starting moments: Σ|m| = 8 μB on 8 of 26 sites
SCF iter   1: F=-100752.618846 eV  dr2=7.84e1  M=2.126 μB ∫|m|=3.085 μB
SCF iter   2: F=-100810.614412 eV  dr2=1.40e1  M=2.030 μB ∫|m|=3.264 μB
SCF iter  16: F=-100822.180433 eV  dr2=3.99e-6  M=0.294 μB ∫|m|=0.424 μB
SCF iter  30: F=-100822.180504 eV  dr2=9.62e-11  M=0.238 μB ∫|m|=0.319 μB
SCF converged after 30 iterations
Magnetization: 0.2377 μB (170.1188 up, 169.8812 down)
Absolute magnetization: 0.3206 μB (∫|ρ↑−ρ↓|, with the PAW one-centre terms)
E sigma→0 (E₀):  -100822.151217 eV

Our DFT code, spin-polarised r²SCAN, polymorph S3, seeded moments: opposed 1 (some lines and columns)
Crystal: 26 atoms, lattice volume = 480.709 Å³
Starting moments: Σ|m| = 8 μB on 8 of 26 sites
SCF iter   1: F=-100756.431904 eV  dr2=7.45e1  M=-0.186 μB ∫|m|=3.308 μB
SCF iter   2: F=-100806.869000 eV  dr2=1.81e1  M=-0.171 μB ∫|m|=3.769 μB
SCF iter  17: F=-100822.180389 eV  dr2=4.85e-6  M=-0.234 μB ∫|m|=0.384 μB
SCF iter  33: F=-100822.180504 eV  dr2=1.07e-10  M=-0.239 μB ∫|m|=0.321 μB
SCF converged after 33 iterations
Magnetization: -0.2389 μB (169.8805 up, 170.1195 down)
Absolute magnetization: 0.3224 μB (∫|ρ↑−ρ↓|, with the PAW one-centre terms)
E sigma→0 (E₀):  -100822.151226 eV

Our DFT code, spin-polarised r²SCAN, polymorph S3, seeded moments: opposed 2 (some lines and columns)
Crystal: 26 atoms, lattice volume = 480.709 Å³
Starting moments: Σ|m| = 8 μB on 8 of 26 sites
SCF iter   1: F=-100756.865812 eV  dr2=7.41e1  M=-0.241 μB ∫|m|=3.475 μB
SCF iter   2: F=-100806.826547 eV  dr2=1.82e1  M=-0.221 μB ∫|m|=3.862 μB
SCF iter  16: F=-100822.180309 eV  dr2=2.70e-5  M=-0.305 μB ∫|m|=0.453 μB
SCF iter  30: F=-100822.180504 eV  dr2=1.15e-10  M=-0.238 μB ∫|m|=0.320 μB
SCF converged after 30 iterations
Magnetization: -0.2384 μB (169.8808 up, 170.1192 down)
Absolute magnetization: 0.3216 μB (∫|ρ↑−ρ↓|, with the PAW one-centre terms)
E sigma→0 (E₀):  -100822.151222 eV

Our DFT code, spin-polarised r²SCAN, polymorph S3, seeded moments: after the fixed-moment scan (some lines and columns)
Crystal: 26 atoms, lattice volume = 480.709 Å³
Starting moments: Σ|m| = 0.18 μB on 1 of 26 sites
SCF iter   1: F=-100753.101732 eV  dr2=7.84e1  M=0.071 μB ∫|m|=0.098 μB
SCF iter   2: F=-100805.862597 eV  dr2=1.94e1  M=0.089 μB ∫|m|=0.135 μB
SCF iter  13: F=-100822.180448 eV  dr2=2.07e-5  M=0.165 μB ∫|m|=0.219 μB
SCF iter  24: F=-100822.180504 eV  dr2=1.20e-8  M=0.238 μB ∫|m|=0.319 μB
SCF converged after 24 iterations
Magnetization: 0.2375 μB (170.1188 up, 169.8812 down)
Absolute magnetization: 0.3203 μB (∫|ρ↑−ρ↓|, with the PAW one-centre terms)
E sigma→0 (E₀):  -100822.151212 eV

Fixed total moments in r²SCAN, polymorph S3. The parallel start kept small moments, so its end isn't the state with M = 0
M (μB a cell)  E (eV)         above that end (meV a cell)
0.65           -100822.15336  -2.15
1.3            -100822.1354   15.81
2.6            -100821.9883   162.92
5.2            -100821.35095  800.27
10.4           -100819.14597  3005.24

Our DFT code, spin-polarised r²SCAN, polymorph S4, seeded moments: parallel (some lines and columns)
Crystal: 39 atoms, lattice volume = 720.498 Å³
Starting moments: Σ|m| = 12 μB on 12 of 39 sites
SCF iter   1: F=-151102.546728 eV  dr2=1.46e2  M=2.764 μB ∫|m|=4.472 μB
SCF iter   2: F=-151204.221461 eV  dr2=3.34e1  M=2.795 μB ∫|m|=4.677 μB
SCF iter  15: F=-151233.246979 eV  dr2=2.39e-5  M=0.057 μB ∫|m|=0.142 μB
SCF iter  28: F=-151233.247184 eV  dr2=4.92e-10  M=0.000 μB ∫|m|=0.001 μB
SCF converged after 28 iterations
Magnetization: 0.0000 μB (255.0000 up, 255.0000 down)
Absolute magnetization: 0.0006 μB (∫|ρ↑−ρ↓|, with the PAW one-centre terms)
E sigma→0 (E₀):  -151233.221532 eV

Our DFT code, spin-polarised r²SCAN, polymorph S4, seeded moments: opposed 1 (some lines and columns)
Crystal: 39 atoms, lattice volume = 720.498 Å³
Starting moments: Σ|m| = 12 μB on 12 of 39 sites
SCF iter   1: F=-151107.507348 eV  dr2=1.40e2  M=0.005 μB ∫|m|=5.019 μB
SCF iter   2: F=-151204.223985 eV  dr2=3.34e1  M=-0.089 μB ∫|m|=5.546 μB
SCF iter  16: F=-151233.245923 eV  dr2=5.24e-5  M=-0.034 μB ∫|m|=0.387 μB
SCF iter  31: F=-151233.247184 eV  dr2=4.18e-10  M=-0.000 μB ∫|m|=0.001 μB
SCF converged after 31 iterations
Magnetization: -0.0001 μB (254.9999 up, 255.0001 down)
Absolute magnetization: 0.0008 μB (∫|ρ↑−ρ↓|, with the PAW one-centre terms)
E sigma→0 (E₀):  -151233.221532 eV

Our DFT code, spin-polarised r²SCAN, polymorph S4, seeded moments: opposed 2 (some lines and columns)
Crystal: 39 atoms, lattice volume = 720.498 Å³
Starting moments: Σ|m| = 12 μB on 12 of 39 sites
SCF iter   1: F=-151107.838706 eV  dr2=1.40e2  M=-0.065 μB ∫|m|=4.896 μB
SCF iter   2: F=-151202.929064 eV  dr2=3.48e1  M=-0.033 μB ∫|m|=5.349 μB
SCF iter  16: F=-151233.246849 eV  dr2=1.93e-5  M=-0.047 μB ∫|m|=0.177 μB
SCF iter  30: F=-151233.247184 eV  dr2=3.81e-10  M=-0.000 μB ∫|m|=0.001 μB
SCF converged after 30 iterations
Magnetization: -0.0001 μB (254.9999 up, 255.0001 down)
Absolute magnetization: 0.0007 μB (∫|ρ↑−ρ↓|, with the PAW one-centre terms)
E sigma→0 (E₀):  -151233.221532 eV

Fixed total moments in r²SCAN, polymorph S4
M (μB a cell)  E (eV)         above M = 0 (meV a cell)
0.97           -151233.19058  30.95
1.95           -151233.0946   126.93
3.9            -151232.82277  398.77
7.8            -151231.88292  1338.61
15.6           -151228.64114  4580.39

Our DFT code, spin-polarised r²SCAN, polymorph S8, seeded moments: parallel (some lines and columns)
Crystal: 52 atoms, lattice volume = 962.434 Å³
Starting moments: Σ|m| = 16 μB on 16 of 52 sites
SCF iter   1: F=-201540.921885 eV  dr2=1.19e2  M=4.465 μB ∫|m|=6.576 μB
SCF iter   2: F=-201620.109301 eV  dr2=2.89e1  M=4.390 μB ∫|m|=6.678 μB
SCF iter  21: F=-201643.906260 eV  dr2=1.69e-6  M=0.142 μB ∫|m|=0.245 μB
SCF iter  40: F=-201643.906447 eV  dr2=2.00e-10  M=0.002 μB ∫|m|=0.004 μB
SCF converged after 40 iterations
Magnetization: 0.0025 μB (340.0012 up, 339.9988 down)
Absolute magnetization: 0.0043 μB (∫|ρ↑−ρ↓|, with the PAW one-centre terms)
E sigma→0 (E₀):  -201643.852011 eV

Our DFT code, spin-polarised r²SCAN, polymorph S8, seeded moments: opposed 1 (some lines and columns)
Crystal: 52 atoms, lattice volume = 962.434 Å³
Starting moments: Σ|m| = 16 μB on 16 of 52 sites
SCF iter   1: F=-201547.768080 eV  dr2=1.12e2  M=0.023 μB ∫|m|=7.048 μB
SCF iter   2: F=-201620.767779 eV  dr2=2.83e1  M=0.068 μB ∫|m|=7.724 μB
SCF iter  20: F=-201643.906248 eV  dr2=7.88e-6  M=0.143 μB ∫|m|=0.253 μB
SCF iter  38: F=-201643.906447 eV  dr2=6.16e-10  M=0.001 μB ∫|m|=0.003 μB
SCF converged after 38 iterations
Magnetization: 0.0012 μB (340.0006 up, 339.9994 down)
Absolute magnetization: 0.0026 μB (∫|ρ↑−ρ↓|, with the PAW one-centre terms)
E sigma→0 (E₀):  -201643.852011 eV

Our DFT code, spin-polarised r²SCAN, polymorph S8, seeded moments: opposed 2 (some lines and columns)
Crystal: 52 atoms, lattice volume = 962.434 Å³
Starting moments: Σ|m| = 16 μB on 16 of 52 sites
SCF iter   1: F=-201548.953248 eV  dr2=1.11e2  M=-0.379 μB ∫|m|=7.008 μB
SCF iter   2: F=-201622.053667 eV  dr2=2.70e1  M=-0.170 μB ∫|m|=7.568 μB
SCF iter  20: F=-201643.906267 eV  dr2=1.82e-6  M=0.118 μB ∫|m|=0.221 μB
SCF iter  38: F=-201643.906447 eV  dr2=8.53e-11  M=0.001 μB ∫|m|=0.003 μB
SCF converged after 38 iterations
Magnetization: 0.0011 μB (340.0006 up, 339.9994 down)
Absolute magnetization: 0.0030 μB (∫|ρ↑−ρ↓|, with the PAW one-centre terms)
E sigma→0 (E₀):  -201643.852011 eV

Fixed total moments in r²SCAN, polymorph S8
M (μB a cell)  E (eV)         above M = 0 (meV a cell)
1.3            -201643.84483  7.18
2.6            -201643.79439  57.62
5.2            -201643.52525  326.76
10.4           -201642.44594  1406.07
20.8           -201638.31035  5541.66
